# The study of a defect in HSE06 for S1: Zn3BP3O12

Its self-consistent runs, the preliminary ones and those for corrections included. Energies and band edges depend on the cutoff and k-points, and different programs and functionals share no zero. A gap that is reported also takes in k-points off these meshes
| Program | Functional | Cutoff (eV) | Cell | Å³/atom | k-points | Energy (eV) | Band edges on its mesh (eV) | Pressure (GPa) | Largest force (eV/Å) |
| --- | --- | --- | --- | --- | --- | --- | --- | --- | --- |
| Our DFT code | r2scan+rvv10 | 500 | Zn6B2P6O24 | 11.126 | 11 | −38472.99098 | 4.3915 9.0787 | 0.071 | 0.1122 |
| Our DFT code | r2scan+rvv10 | 500 | Zn6B2P6O24 | 11.124 | 11 | −38472.99328 | 4.3944 9.0890 | 0.002 | 0.0066 |
| Our DFT code | r2scan+rvv10 | 500 | Zn6B2P6O24 | 11.124 | 33 | −38472.99327 | 4.3948 9.0890 | 0.003 | 0.0066 |
| Our DFT code | r2scan (the frozen core as stored) | 500 | Zn6B2P6O24 | 11.124 | 11 | −38489.71630 | 4.3986 9.1556 | 0.903 | 0.0963 |
| Our DFT code | r2scan (the frozen core as stored) | 500 | Zn6B2P6O24 | 11.124 | 33 | −38489.71629 | 4.3989 9.1556 | 0.903 | 0.0963 |
| Our DFT code | r2scan (the frozen core as stored) | 500 | Zn6B2P6O24 | 11.124 | 33 | −38489.71629 | 4.3989 9.1556 |  |  |
| Our DFT code | hse06 (the frozen core as stored) | 500 | Zn6B2P6O24 | 11.124 | 8 | −38396.25485 | 3.4839 9.5970 |  |  |
| Our DFT code | r2scan (the frozen core as stored) | 500 | Zn6B2P6O24 | 11.124 | 17 | −38489.71634 | 4.3963 9.1556 | 0.903 | 0.0963 |
| VASP | r2scan | 420 | Zn6B2P6O24 | 11.124 | 17 | −350.40164 |  | −2.287 | 0.3401 |
| VASP | r2scan+rvv10 | 420 | Zn6B2P6O24 | 11.124 | 17 | −343.10122 |  | −3.291 | 0.2722 |
| Our DFT code | r2scan | 500 | Zn6B2P6O24 | 11.124 | 11 | −38489.74116 | 4.4043 9.1601 | 1.036 | 0.0667 |
| Our DFT code | r2scan | 500 | Zn6B2P6O24 | 11.124 | 33 | −38489.74116 | 4.4045 9.1601 | 1.036 | 0.0667 |
| Our DFT code | r2scan | 500 | Zn6B2P6O24 | 11.124 | 11 | −38489.74116 | 4.4043 9.1601 |  |  |

Its other runs
| Program | Run | Functional | Cutoff or basis | Atoms | k-mesh | Charge | Energy (eV) | Levels round the gap (eV) |
| --- | --- | --- | --- | --- | --- | --- | --- | --- |
| VASP | supercell | pbesol | 420 eV | 114 | one point |  | −785.14186 | 1.291 1.313 5.838 6.407 |
| VASP | supercell | pbesol | 420 eV | 113 | one point | -2 | −774.88756 | 1.415 1.598 5.770 6.314 |
| VASP | supercell | pbesol | 420 eV | 113 | one point | -2 | −774.41683 | 1.543 1.673 5.777 6.327 |
| VASP | supercell | pbesol | 420 eV | 113 | one point | -2 | −774.44976 | 1.353 1.474 5.774 6.342 |
| VASP | supercell | pbesol | 420 eV | 113 | one point |  | −777.27802 | 1.159 1.181 1.209 5.768 |
| VASP | supercell | pbesol | 420 eV | 113 | one point |  | −777.27852 | 1.158 1.184 1.211 5.769 |
| VASP | supercell | pbesol | 420 eV | 113 | one point |  | −777.51115 | 1.145 1.184 1.194 5.787 |
| VASP | supercell | pbesol | 420 eV | 113 | one point |  | −777.42365 | 1.148 1.175 5.764 6.322; 1.182 1.241 1.302 1.326 |
| VASP | supercell | pbesol | 420 eV | 113 | one point | +2 | −779.53364 | 1.047 1.066 1.083 1.110 |
| VASP | supercell | pbesol | 420 eV | 113 | one point | +2 | −779.53487 | 1.050 1.068 1.088 1.113 |
| VASP | supercell | pbesol | 420 eV | 113 | one point | +2 | −780.82372 | 1.358 1.475 4.005 5.705 |
| VASP | supercell | pbesol | 420 eV | 113 | one point | +4 | −781.59847 | 0.986 0.990 0.996 1.025 |
| VASP | supercell | pbesol | 420 eV | 113 | one point | +4 | −781.59782 | 0.988 0.993 0.998 1.027 |
| VASP | supercell | pbesol | 420 eV | 113 | one point | +4 | −784.50870 | 1.337 1.374 1.571 2.651 |
| VASP | supercell | pbesol | 420 eV | 113 | one point |  | −777.50821 | 1.149 1.187 1.200 5.785 |
| VASP | supercell | pbesol | 420 eV | 113 | one point |  | −776.92741 | 2.148 2.285 5.733 6.277 |
| VASP | supercell | pbesol | 420 eV | 113 | one point | +4 | −783.44742 | 1.178 1.206 1.228 4.188 |
| VASP | supercell | pbesol | 420 eV | 113 | one point | -2 | −773.44332 | 1.922 2.047 5.701 6.264 |
| VASP | supercell | pbesol | 420 eV | 113 | one point | -1 | −776.34229 | 1.206 1.268 5.776 6.325; 1.271 1.313 1.349 5.782 |
| VASP | supercell | pbesol | 420 eV | 113 | one point | -1 | −771.23666 | 2.240 5.655 6.175 6.242; 2.120 2.251 5.713 6.218 |
| VASP | supercell | pbesol | 420 eV | 113 | one point | -1 | −776.34231 | 1.204 1.264 5.777 6.327; 1.264 1.303 1.337 5.784 |
| VASP | supercell | pbesol | 420 eV | 113 | one point | +1 | −779.02170 | 1.289 1.646 5.747 6.321; 1.301 1.648 1.947 5.753 |
| VASP | supercell | pbesol | 420 eV | 113 | one point | +1 | −778.74676 | 1.558 1.675 5.704 6.260; 1.589 1.830 2.769 5.706 |
| VASP | supercell | pbesol | 420 eV | 113 | one point | +1 | −779.02198 | 1.288 1.657 5.747 6.321; 1.298 1.659 1.940 5.753 |
| VASP | supercell | pbesol | 420 eV | 113 | one point | +3 | −782.23528 | 1.222 1.262 4.074 5.723; 1.262 1.309 1.366 4.180 |
| VASP | supercell | pbesol | 420 eV | 113 | one point | +3 | −782.23613 | 1.212 1.262 4.125 5.723; 1.264 1.305 1.358 4.226 |
| VASP | supercell | r2scan+rvv10 | 420 eV | 114 | one point |  | −1029.34389 | 0.954 0.975 6.169 6.745 |
| VASP | supercell | r2scan+rvv10 | 420 eV | 113 | one point | -2 | −1011.80276 | 1.071 1.307 6.090 6.637 |
| VASP | supercell | r2scan+rvv10 | 420 eV | 113 | one point |  | −1013.22805 | 1.742 1.909 6.053 6.552 |
| VASP | supercell | r2scan+rvv10 | 420 eV | 113 | one point | +2 | −1016.57135 | 1.010 1.083 4.226 6.007 |
| VASP | supercell | r2scan+rvv10 | 420 eV | 113 | one point | +4 | −1018.44454 | 0.826 0.856 0.877 4.550 |
| VASP | supercell | r2scan+rvv10 | 420 eV | 113 | one point | -1 | −1012.97928 | 0.883 0.956 6.097 6.645; 0.965 1.028 1.075 6.105 |
| VASP | supercell | r2scan+rvv10 | 420 eV | 113 | one point | +1 | −1015.13681 | 0.970 1.329 6.073 6.651; 0.974 1.329 2.102 6.081 |
| VASP | supercell | r2scan+rvv10 | 420 eV | 113 | one point | +3 | −1017.62050 | 0.847 0.922 4.484 6.027; 0.928 0.986 1.048 4.582 |
